# A search under pressure: Ce3Tl2Zn2O9

DFT here is VASP in r²SCAN+rVV10.

S80 at 5 GPa, as DFT relaxed it:
C2/m; a 30.768, b 3.793, c 7.748, α 90.0, β 101.1, γ 90.0
Ce 2a 0.000 0.000 0.000
Ce 4i 0.088 0.500 0.321
Ce 4i 0.410 0.000 0.187
Ce 2c 0.000 0.000 0.500
Tl 4i 0.229 0.000 0.321
Tl 4i 0.299 0.000 0.075
Zn 4i 0.350 0.500 0.875
Zn 4i 0.159 0.000 0.606
O 4i 0.358 0.500 0.141
O 4i 0.132 0.500 0.098
O 4i 0.129 0.000 0.351
O 4i 0.223 0.000 0.615
O 4i 0.044 0.500 0.033
O 4i 0.452 0.500 0.215
O 4i 0.456 0.000 0.465
O 4i 0.041 0.000 0.283
O 4i 0.366 0.000 0.393
Ce has 8 O at 2.26–2.47 Å; Tl has 3 or 4 O at 2.32–2.89 Å; Zn has 4 or 5 O at 1.96–2.13 Å.

VASP's OSZICAR for S80 at 5 GPa, and the stress from its OUTCAR, to which the script adds a correction for the finite basis (the Pulay stress):
       N       E                     dE             d eps       ncg     rms          rms(c)
DAV:   1    -0.650821931824E+03   -0.65082E+03   -0.32739E+01 12630   0.516E+01    0.120E+02
DAV:   2    -0.667599079505E+03   -0.16777E+02   -0.35231E+03 11670   0.425E+02    0.779E+01
DAV:   3    -0.695254185634E+03   -0.27655E+02   -0.72921E+02 11175   0.128E+02    0.181E+02
DAV:   4    -0.696685644315E+03   -0.14315E+01   -0.11812E+02 11700   0.507E+01    0.109E+02
DAV:   5    -0.678073559232E+03    0.18612E+02   -0.84022E+00 13875   0.159E+01    0.735E+01
DAV:   6    -0.638300956936E+03    0.39773E+02   -0.32104E+01 12765   0.318E+01    0.391E+01
DAV:   7    -0.626196277317E+03    0.12105E+02   -0.22406E+01 12810   0.229E+01    0.334E+01
DAV:   8    -0.623465144055E+03    0.27311E+01   -0.34909E+00 10905   0.111E+01    0.429E+01
DAV:   9    -0.621166915590E+03    0.22982E+01   -0.16346E+00 13065   0.527E+00    0.371E+01
DAV:  10    -0.618137991859E+03    0.30289E+01   -0.12560E+00 12885   0.621E+00    0.339E+01
DAV:  11    -0.613663800359E+03    0.44742E+01   -0.69227E+00 12870   0.138E+01    0.187E+01
DAV:  12    -0.613913294946E+03   -0.24949E+00   -0.21413E+00 12165   0.473E+00    0.962E+00
DAV:  13    -0.614063656753E+03   -0.15036E+00   -0.20891E-01 13605   0.225E+00    0.105E+01
DAV:  14    -0.613719705856E+03    0.34395E+00   -0.10747E-01 12000   0.289E+00    0.939E+00
DAV:  15    -0.613914364516E+03   -0.19466E+00   -0.38851E-02 11850   0.182E+00    0.897E+00
DAV:  16    -0.613888049165E+03    0.26315E-01   -0.18922E-01 12750   0.236E+00    0.724E+00
DAV:  17    -0.613438374834E+03    0.44967E+00   -0.54980E-01 11520   0.628E+00    0.622E+00
DAV:  18    -0.613426400322E+03    0.11975E-01   -0.24166E-01 11325   0.209E+00    0.112E+01
DAV:  19    -0.613414658717E+03    0.11742E-01   -0.39475E-02 13140   0.109E+00    0.108E+01
DAV:  20    -0.613438684850E+03   -0.24026E-01   -0.11215E-01 12045   0.331E+00    0.106E+01
DAV:  21    -0.613390196123E+03    0.48489E-01   -0.18475E-01 11460   0.273E+00    0.103E+01
DAV:  22    -0.613398338475E+03   -0.81424E-02   -0.77627E-02 11265   0.218E+00    0.894E+00
DAV:  23    -0.613399899580E+03   -0.15611E-02   -0.27382E-02 11610   0.727E-01    0.981E+00
DAV:  24    -0.613383218252E+03    0.16681E-01   -0.22718E-02 11280   0.128E+00    0.889E+00
DAV:  25    -0.613378316002E+03    0.49022E-02   -0.12762E-02 11490   0.584E-01    0.560E+00
DAV:  26    -0.613374931947E+03    0.33841E-02   -0.37002E-03 11790   0.500E-01    0.475E+00
DAV:  27    -0.613373041702E+03    0.18902E-02   -0.34455E-03 12735   0.225E-01    0.459E+00
DAV:  28    -0.613375236390E+03   -0.21947E-02   -0.16073E-03 11550   0.373E-01    0.444E+00
DAV:  29    -0.613371440143E+03    0.37962E-02   -0.24891E-03 10560   0.470E-01    0.307E+00
DAV:  30    -0.613370239922E+03    0.12002E-02   -0.33266E-03 11325   0.304E-01    0.194E+00
DAV:  31    -0.613369484425E+03    0.75550E-03   -0.92993E-04 11250   0.243E-01    0.185E+00
DAV:  32    -0.613369027371E+03    0.45705E-03   -0.57713E-04 12390   0.164E-01    0.150E+00
DAV:  33    -0.613368834830E+03    0.19254E-03   -0.18567E-04 12000   0.975E-02    0.144E+00
DAV:  34    -0.613368211864E+03    0.62297E-03   -0.56117E-04 12450   0.176E-01    0.131E+00
DAV:  35    -0.613367795019E+03    0.41685E-03   -0.65595E-04 12525   0.193E-01    0.132E+00
DAV:  36    -0.613367600572E+03    0.19445E-03   -0.56913E-04 11955   0.252E-01    0.148E+00
DAV:  37    -0.613367559450E+03    0.41122E-04   -0.88874E-04 13260   0.178E-01    0.153E+00
DAV:  38    -0.613367576839E+03   -0.17389E-04   -0.15351E-04  9870   0.795E-02    0.131E+00
DAV:  39    -0.613367596027E+03   -0.19188E-04   -0.52342E-05  7155   0.634E-02    0.119E+00
DAV:  40    -0.613367581030E+03    0.14998E-04   -0.11245E-04  9270   0.472E-02    0.123E+00
DAV:  41    -0.613367576854E+03    0.41756E-05   -0.11905E-05  5715   0.258E-02
   1 F= -.61336758E+03 E0= -.61336758E+03  d E =-.611572E-27
  in kB      45.09785    45.45998    45.33347     0.00000    -0.00000    -0.03081
  external pressure =       45.30 kB  Pullay stress =        0.00 kB

S147 at 5 GPa, as DFT relaxed it:
C2/m; a 31.052, b 3.794, c 7.666, α 90.0, β 96.8, γ 90.0
Ce 2c 0.000 0.000 0.500
Ce 2a 0.000 0.000 0.000
Ce 4i 0.411 0.000 0.209
Ce 4i 0.085 0.500 0.291
Tl 4i 0.293 0.000 0.172
Tl 4i 0.286 0.000 0.666
Zn 4i 0.153 0.000 0.560
Zn 4i 0.351 0.500 0.920
O 4i 0.130 0.500 0.565
O 4i 0.128 0.500 0.056
O 4i 0.373 0.500 0.694
O 4i 0.354 0.500 0.176
O 4i 0.451 0.500 0.227
O 4i 0.460 0.500 0.730
O 4i 0.043 0.500 0.019
O 4i 0.043 0.500 0.522
O 4i 0.213 0.000 0.537
Ce has 8 O at 2.24–2.57 Å; Tl has 3 or 6 O at 2.34–3.16 Å (uncounted ones from 3.22); Zn has 4 or 5 O at 1.91–2.06 Å.

VASP's OSZICAR for S147 at 5 GPa, and the stress from its OUTCAR, to which the script adds a correction for the finite basis (the Pulay stress):
       N       E                     dE             d eps       ncg     rms          rms(c)
DAV:   1    -0.833125730877E+03   -0.83313E+03   -0.10074E+02 12232   0.120E+02    0.155E+02
DAV:   2    -0.705934851883E+03    0.12719E+03   -0.33777E+03 10608   0.748E+02    0.685E+01
DAV:   3    -0.710912579760E+03   -0.49777E+01   -0.45320E+02 10368   0.145E+02    0.240E+02
DAV:   4    -0.719135121192E+03   -0.82225E+01   -0.13780E+02 11608   0.573E+01    0.177E+02
DAV:   5    -0.712615406242E+03    0.65197E+01   -0.91484E+00 12816   0.161E+01    0.155E+02
DAV:   6    -0.677703837828E+03    0.34912E+02   -0.13936E+01 12744   0.242E+01    0.124E+02
DAV:   7    -0.630829941945E+03    0.46874E+02   -0.74523E+01 11832   0.513E+01    0.336E+01
DAV:   8    -0.620646723291E+03    0.10183E+02   -0.25028E+01 10944   0.304E+01    0.432E+01
DAV:   9    -0.623509699198E+03   -0.28630E+01   -0.52491E+00 12000   0.156E+01    0.347E+01
DAV:  10    -0.624156716564E+03   -0.64702E+00   -0.30785E+00 13064   0.710E+00    0.310E+01
DAV:  11    -0.621420093438E+03    0.27366E+01   -0.67387E-01 11736   0.532E+00    0.305E+01
DAV:  12    -0.614444334563E+03    0.69758E+01   -0.89795E+00 11872   0.180E+01    0.213E+01
DAV:  13    -0.613672128376E+03    0.77221E+00   -0.32511E+00 12024   0.774E+00    0.126E+01
DAV:  14    -0.614105553558E+03   -0.43343E+00   -0.74117E-01 12120   0.514E+00    0.129E+01
DAV:  15    -0.614001551447E+03    0.10400E+00   -0.23808E-01 12280   0.271E+00    0.142E+01
DAV:  16    -0.614073100519E+03   -0.71549E-01   -0.12334E-01 12448   0.190E+00    0.143E+01
DAV:  17    -0.613836151824E+03    0.23695E+00   -0.93347E-02 11280   0.275E+00    0.127E+01
DAV:  18    -0.614028908467E+03   -0.19276E+00   -0.84598E-01 10960   0.736E+00    0.204E+01
DAV:  19    -0.614145875338E+03   -0.11697E+00   -0.33101E-01 11840   0.564E+00    0.307E+01
DAV:  20    -0.613543961633E+03    0.60191E+00   -0.21443E-01 10312   0.534E+00    0.246E+01
DAV:  21    -0.613549076711E+03   -0.51151E-02   -0.13238E-01 10816   0.149E+00    0.292E+01
DAV:  22    -0.613535830898E+03    0.13246E-01   -0.22961E-02 11144   0.153E+00    0.299E+01
DAV:  23    -0.613598281768E+03   -0.62451E-01   -0.16181E-02 11984   0.988E-01    0.329E+01
DAV:  24    -0.613332217947E+03    0.26606E+00   -0.31709E-01 10912   0.387E+00    0.211E+01
DAV:  25    -0.613298420401E+03    0.33798E-01   -0.31212E-01 11544   0.553E+00    0.143E+01
DAV:  26    -0.613227324631E+03    0.71096E-01   -0.13757E-01  9752   0.275E+00    0.149E+01
DAV:  27    -0.613224764281E+03    0.25603E-02   -0.45726E-02 12024   0.109E+00    0.163E+01
DAV:  28    -0.613230052934E+03   -0.52887E-02   -0.12366E-02 11832   0.578E-01    0.169E+01
DAV:  29    -0.613227170809E+03    0.28821E-02   -0.27758E-03 11216   0.333E-01    0.161E+01
DAV:  30    -0.613217827339E+03    0.93435E-02   -0.56996E-03  9360   0.657E-01    0.138E+01
DAV:  31    -0.613210074029E+03    0.77533E-02   -0.25604E-02 11800   0.141E+00    0.925E+00
DAV:  32    -0.613207278247E+03    0.27958E-02   -0.20428E-02 12136   0.923E-01    0.831E+00
DAV:  33    -0.613206427557E+03    0.85069E-03   -0.84992E-03 11120   0.484E-01    0.852E+00
DAV:  34    -0.613202591255E+03    0.38363E-02   -0.17463E-03 10872   0.242E-01    0.812E+00
DAV:  35    -0.613198756664E+03    0.38346E-02   -0.51917E-03 10880   0.343E-01    0.691E+00
DAV:  36    -0.613196123295E+03    0.26334E-02   -0.13712E-03 10784   0.227E-01    0.629E+00
DAV:  37    -0.613191655126E+03    0.44682E-02   -0.29055E-03 12488   0.262E-01    0.537E+00
DAV:  38    -0.613191202133E+03    0.45299E-03   -0.88831E-04 10392   0.163E-01    0.520E+00
DAV:  39    -0.613190264708E+03    0.93743E-03   -0.28118E-04  9144   0.125E-01    0.504E+00
DAV:  40    -0.613186762144E+03    0.35026E-02   -0.53038E-03 11704   0.448E-01    0.347E+00
DAV:  41    -0.613185159443E+03    0.16027E-02   -0.32285E-03 11800   0.418E-01    0.242E+00
DAV:  42    -0.613184957562E+03    0.20188E-03   -0.20969E-03 12256   0.280E-01    0.196E+00
DAV:  43    -0.613185087180E+03   -0.12962E-03   -0.45623E-04 11008   0.135E-01    0.183E+00
DAV:  44    -0.613185339890E+03   -0.25271E-03   -0.33459E-04  8736   0.176E-01    0.156E+00
DAV:  45    -0.613185241854E+03    0.98035E-04   -0.31695E-04 11616   0.129E-01    0.163E+00
DAV:  46    -0.613185024302E+03    0.21755E-03   -0.59774E-05  7208   0.885E-02    0.156E+00
DAV:  47    -0.613185031707E+03   -0.74045E-05   -0.23344E-04  9584   0.105E-01    0.121E+00
DAV:  48    -0.613184844907E+03    0.18680E-03   -0.22203E-04 10168   0.693E-02    0.106E+00
DAV:  49    -0.613184525419E+03    0.31949E-03   -0.28576E-04 10160   0.158E-01    0.665E-01
DAV:  50    -0.613184520309E+03    0.51100E-05   -0.35317E-04 10392   0.102E-01    0.677E-01
DAV:  51    -0.613184527711E+03   -0.74017E-05   -0.75754E-05  7256   0.527E-02
   1 F= -.61318453E+03 E0= -.61318453E+03  d E =-.188574E-85
  in kB      46.45244    45.42103    45.22828     0.00000     0.00000     0.19179
  external pressure =       45.70 kB  Pullay stress =        0.00 kB

P3 at 5 GPa, as DFT relaxed it:
C2/m; a 12.925, b 3.717, c 9.370, α 90.0, β 99.8, γ 90.0
Ce 4i 0.754 0.500 0.830
Ce 2a 0.000 0.000 0.000
Tl 4i 0.630 0.500 0.465
Zn 4i 0.954 0.500 0.289
O 2d 0.000 0.500 0.500
O 4i 0.817 0.000 0.966
O 4i 0.564 0.000 0.141
O 4i 0.790 0.500 0.302
O 4i 0.568 0.500 0.776
Ce has 7 or 8 O at 2.25–2.41 Å; Tl has 5 O at 2.56–2.92 Å; Zn has 5 O at 1.96–2.15 Å.

VASP's OSZICAR for P3 at 5 GPa, and the stress from its OUTCAR, to which the script adds a correction for the finite basis (the Pulay stress):
       N       E                     dE             d eps       ncg     rms          rms(c)
DAV:   1    -0.307478365300E+03   -0.30748E+03   -0.55387E+00 13752   0.276E+01    0.135E+01
DAV:   2    -0.306326975553E+03    0.11514E+01   -0.13155E+00 12312   0.165E+01    0.149E+01
DAV:   3    -0.306294006057E+03    0.32969E-01   -0.75764E-01 14704   0.478E+00    0.103E+01
DAV:   4    -0.306309505996E+03   -0.15500E-01   -0.10985E-01 14248   0.376E+00    0.712E+00
DAV:   5    -0.306301466607E+03    0.80394E-02   -0.24844E-01 13328   0.839E+00    0.434E+00
DAV:   6    -0.306280955891E+03    0.20511E-01   -0.91764E-02 12752   0.279E+00    0.353E+00
DAV:   7    -0.306265709551E+03    0.15246E-01   -0.21340E-02 14336   0.273E+00    0.312E+00
DAV:   8    -0.306267712721E+03   -0.20032E-02   -0.12118E-02 12672   0.683E-01    0.338E+00
DAV:   9    -0.306277290147E+03   -0.95774E-02   -0.16277E-02 15816   0.136E+00    0.385E+00
DAV:  10    -0.306279535571E+03   -0.22454E-02   -0.60880E-03 12576   0.393E-01    0.401E+00
DAV:  11    -0.306282638103E+03   -0.31025E-02   -0.24362E-03 14288   0.410E-01    0.431E+00
DAV:  12    -0.306265660104E+03    0.16978E-01   -0.13902E-01 14440   0.398E+00    0.434E+00
DAV:  13    -0.306276955420E+03   -0.11295E-01   -0.67918E-02 14584   0.136E+00    0.630E+00
DAV:  14    -0.306274861074E+03    0.20943E-02   -0.46079E-03 13080   0.570E-01    0.534E+00
DAV:  15    -0.306266952232E+03    0.79088E-02   -0.92294E-03 14408   0.879E-01    0.352E+00
DAV:  16    -0.306265709737E+03    0.12425E-02   -0.38838E-03 14856   0.336E-01    0.291E+00
DAV:  17    -0.306264503634E+03    0.12061E-02   -0.15882E-03 14568   0.290E-01    0.222E+00
DAV:  18    -0.306264225367E+03    0.27827E-03   -0.63181E-04 15672   0.143E-01    0.175E+00
DAV:  19    -0.306263587414E+03    0.63795E-03   -0.12889E-03 14952   0.310E-01    0.104E+00
DAV:  20    -0.306263508610E+03    0.78805E-04   -0.44024E-04 13752   0.116E-01    0.668E-01
DAV:  21    -0.306263469465E+03    0.39144E-04   -0.63277E-05 11488   0.666E-02    0.555E-01
DAV:  22    -0.306263493284E+03   -0.23819E-04   -0.13767E-05  6592   0.460E-02    0.598E-01
DAV:  23    -0.306263498578E+03   -0.52939E-05   -0.43357E-05 10448   0.393E-02    0.559E-01
DAV:  24    -0.306263410762E+03    0.87816E-04   -0.87329E-05 10600   0.102E-01    0.342E-01
DAV:  25    -0.306263377241E+03    0.33521E-04   -0.10873E-04 13144   0.661E-02    0.207E-01
DAV:  26    -0.306263375777E+03    0.14644E-05   -0.44585E-06  6128   0.204E-02
   1 F= -.30626338E+03 E0= -.30626338E+03  d E =-.650662E-27
  in kB      47.52271    47.58454    47.50015    -0.00000     0.00000    -0.01689
  external pressure =       47.54 kB  Pullay stress =        0.00 kB

CeO2 at 5 GPa, as DFT relaxed it:
Fm-3m; a 5.384, b 5.384, c 5.384, α 90.0, β 90.0, γ 90.0
Ce 4a 0.000 0.000 0.000
O 8c 0.250 0.750 0.750
Ce has 8 O at 2.33 Å.

VASP's OSZICAR for CeO2 at 5 GPa, and the stress from its OUTCAR, to which the script adds a correction for the finite basis (the Pulay stress):
       N       E                     dE             d eps       ncg     rms          rms(c)
DAV:   1    -0.536455705050E+02   -0.53646E+02   -0.10481E+00  2000   0.105E+01    0.120E+01
DAV:   2    -0.534346978658E+02    0.21087E+00   -0.26722E-01  1776   0.606E+00    0.655E+00
DAV:   3    -0.534375937045E+02   -0.28958E-02   -0.41705E-02  1568   0.130E+00    0.297E+00
DAV:   4    -0.534372337623E+02    0.35994E-03   -0.77966E-03  2272   0.106E+00    0.129E+00
DAV:   5    -0.534369278867E+02    0.30588E-03   -0.39032E-03  1536   0.674E-01    0.276E-01
DAV:   6    -0.534368514814E+02    0.76405E-04   -0.40172E-04  2128   0.145E-01    0.337E-01
DAV:   7    -0.534368912063E+02   -0.39725E-04   -0.21654E-03  1344   0.488E-01    0.737E-01
DAV:   8    -0.534365936728E+02    0.29753E-03   -0.71610E-04  1344   0.292E-01    0.165E-01
DAV:   9    -0.534365949258E+02   -0.12530E-05   -0.29504E-05  1760   0.427E-02    0.885E-02
DAV:  10    -0.534365937963E+02    0.11295E-05   -0.58074E-06  1792   0.256E-02    0.647E-02
DAV:  11    -0.534365933656E+02    0.43073E-06   -0.84562E-07  1248   0.115E-02
   1 F= -.53436593E+02 E0= -.53436593E+02  d E =-.188456E-35
  in kB      44.62292    44.62292    44.62292     0.00000     0.00000     0.00000
  external pressure =       44.62 kB  Pullay stress =        0.00 kB

ZnO at 5 GPa, as DFT relaxed it:
P63mc; a 3.199, b 3.199, c 5.145, α 90.0, β 90.0, γ 120.0
Zn 2b 0.667 0.333 0.000
O 2b 0.667 0.333 0.380
Zn has 4 O at 1.95–1.96 Å.

VASP's OSZICAR for ZnO at 5 GPa, and the stress from its OUTCAR, to which the script adds a correction for the finite basis (the Pulay stress):
       N       E                     dE             d eps       ncg     rms          rms(c)
DAV:   1    -0.352004833555E+02   -0.35200E+02   -0.76980E-01  3008   0.314E+01    0.152E+00
DAV:   2    -0.351367619773E+02    0.63721E-01   -0.28612E-01  2848   0.250E+01    0.199E-01
DAV:   3    -0.351380333474E+02   -0.12714E-02   -0.58391E-03  2960   0.258E+00    0.148E-01
DAV:   4    -0.351379161481E+02    0.11720E-03   -0.57152E-04  3216   0.566E-01    0.606E-02
DAV:   5    -0.351378091137E+02    0.10703E-03   -0.10282E-04  2864   0.167E-01    0.104E-02
DAV:   6    -0.351378101293E+02   -0.10156E-05   -0.13431E-05  3264   0.624E-02    0.771E-03
DAV:   7    -0.351378180560E+02   -0.79267E-05   -0.22508E-06  1936   0.283E-02    0.166E-03
DAV:   8    -0.351378155140E+02    0.25420E-05   -0.46428E-07  1680   0.102E-02    0.324E-04
DAV:   9    -0.351378149298E+02    0.58419E-06   -0.10371E-07  1488   0.863E-03
   1 F= -.35137815E+02 E0= -.35137815E+02  d E =-.225992E-33
  in kB      47.74862    47.74862    48.78589     0.00000     0.00000     0.00000
  external pressure =       48.09 kB  Pullay stress =        0.00 kB

Tl2O at 5 GPa, as DFT relaxed it:
Fd-3m (origin choice 1); a 9.865, b 9.865, c 9.865, α 90.0, β 90.0, γ 90.0
Tl 32e 0.378 0.878 0.378
O 16d 0.125 0.625 0.125
Tl has 3 O at 2.49 Å.

VASP's OSZICAR for Tl2O at 5 GPa, and the stress from its OUTCAR, to which the script adds a correction for the finite basis (the Pulay stress):
       N       E                     dE             d eps       ncg     rms          rms(c)
DAV:   1    -0.451602375220E+03   -0.45160E+03   -0.22677E+00  4528   0.156E+01    0.120E+00
DAV:   2    -0.451587984197E+03    0.14391E-01   -0.28080E-01  4872   0.470E+00    0.659E-01
DAV:   3    -0.451587533374E+03    0.45082E-03   -0.18539E-02  4768   0.157E+00    0.372E-01
DAV:   4    -0.451588275940E+03   -0.74257E-03   -0.57466E-03  4784   0.659E-01    0.137E-01
DAV:   5    -0.451588534726E+03   -0.25879E-03   -0.79329E-04  4648   0.298E-01    0.397E-02
DAV:   6    -0.451588547750E+03   -0.13024E-04   -0.70017E-05  4728   0.104E-01    0.111E-02
DAV:   7    -0.451588554079E+03   -0.63289E-05   -0.96559E-06  3016   0.283E-02    0.696E-03
DAV:   8    -0.451588559306E+03   -0.52270E-05   -0.32151E-06  2080   0.187E-02    0.110E-03
DAV:   9    -0.451588559387E+03   -0.80872E-07   -0.15053E-06  2032   0.169E-02
   1 F= -.45158856E+03 E0= -.45158803E+03  d E =-.106504E-02
  in kB      48.17777    48.17777    48.17777     0.00000    -0.00000     0.00000
  external pressure =       48.18 kB  Pullay stress =        0.00 kB
